# Excerpts of the DFT runs: Ba5VSe4N2

Calculated with VASP (r²SCAN+rVV10).

The nominal charges in Ba5VSe4N2 are Ba +2, V +4, Se -2 and N -3.

VASP, the last line of OSZICAR for every state that had DFT:
polymorph S1, state S1, 24 atoms: 1 F= -.50062444E+03 E0= -.50062444E+03  d E =-.267025E-18  mag=     2.0000
    E0 / atoms = -500.62444 / 24 = -20.85935 eV
polymorph S3, state S3, 24 atoms: 1 F= -.50053402E+03 E0= -.50053402E+03  d E =-.708835E-12  mag=     2.0000
    E0 / atoms = -500.53402 / 24 = -20.85558 eV
polymorph S6, state S6, 48 atoms: 1 F= -.10009757E+04 E0= -.10009757E+04  d E =-.347305E-14  mag=     4.0003
    E0 / atoms = -1000.97570 / 48 = -20.85366 eV
polymorph S4, state S4, 48 atoms: 1 F= -.10009447E+04 E0= -.10009447E+04  d E =-.556212E-20  mag=     4.0001
    E0 / atoms = -1000.94470 / 48 = -20.85301 eV
polymorph S8, state S8, 48 atoms: 1 F= -.10009084E+04 E0= -.10009084E+04  d E =-.474179E-04  mag=     3.9998
    E0 / atoms = -1000.90840 / 48 = -20.85226 eV
polymorph S5, state S5, 48 atoms: 1 F= -.10008652E+04 E0= -.10008652E+04  d E =-.119660E-03  mag=     3.9982
    E0 / atoms = -1000.86520 / 48 = -20.85136 eV
polymorph S9, state S9, 48 atoms: 1 F= -.10008578E+04 E0= -.10008578E+04  d E =-.322744E-21  mag=     4.0001
    E0 / atoms = -1000.85780 / 48 = -20.85120 eV
polymorph S7, state S7, 48 atoms: 1 F= -.10007879E+04 E0= -.10007879E+04  d E =-.158339E-10  mag=     3.9999
    E0 / atoms = -1000.78790 / 48 = -20.84975 eV
polymorph S105, state S105, 24 atoms: 1 F= -.49984401E+03 E0= -.49984401E+03  d E =-.513606E-14  mag=     2.0000
    E0 / atoms = -499.84401 / 24 = -20.82683 eV
The same for the competing phases that are in no reaction up to 1200 K:
NV2, 9 atoms: 1 F= -.13211325E+03 E0= -.13210124E+03  d E =-.240241E-01
    E0 / atoms = -132.10124 / 9 = -14.67792 eV
N2 (a lone molecule), 2 atoms: 1 F= -.17957895E+02 E0= -.17957895E+02  d E =-.352686E-25
    E0 / atoms = -17.95790 / 2 = -8.97895 eV

VASP's OSZICAR for state S1:
       N       E                     dE             d eps       ncg     rms          rms(c)
DAV:   1     0.276605520394E+04    0.27661E+04   -0.77925E+04  9608   0.164E+03
DAV:   2     0.130307882828E+03   -0.26357E+04   -0.25620E+04 16800   0.831E+02
DAV:   3    -0.485528877805E+03   -0.61584E+03   -0.57437E+03 17892   0.413E+02
DAV:   4    -0.577333648641E+03   -0.91805E+02   -0.89607E+02 18136   0.183E+02
DAV:   5    -0.584457280120E+03   -0.71236E+01   -0.70219E+01 18080   0.644E+01
DAV:   6    -0.585204754610E+03   -0.74747E+00   -0.73577E+00 17944   0.159E+01    0.381E+01
DAV:   7    -0.502963959926E+03    0.82241E+02   -0.69604E+01 16392   0.505E+01    0.176E+01
DAV:   8    -0.501438692708E+03    0.15253E+01   -0.21547E+01 17208   0.204E+01    0.150E+01
DAV:   9    -0.500818644827E+03    0.62005E+00   -0.44316E+00 17168   0.176E+01    0.107E+01
DAV:  10    -0.500573128310E+03    0.24552E+00   -0.54346E+00 16160   0.828E+00    0.476E+00
DAV:  11    -0.500632410298E+03   -0.59282E-01   -0.11018E+00 16640   0.637E+00    0.272E+00
DAV:  12    -0.500633994277E+03   -0.15840E-02   -0.39056E-01 17176   0.310E+00    0.116E+00
DAV:  13    -0.500634562845E+03   -0.56857E-03   -0.10445E-01 16464   0.164E+00    0.808E-01
DAV:  14    -0.500626692237E+03    0.78706E-02   -0.51136E-02 15488   0.953E-01    0.487E-01
DAV:  15    -0.500626141730E+03    0.55051E-03   -0.15376E-02 16416   0.815E-01    0.222E-01
DAV:  16    -0.500625577085E+03    0.56465E-03   -0.84968E-03 16960   0.431E-01    0.150E-01
DAV:  17    -0.500625093181E+03    0.48390E-03   -0.20172E-03 15312   0.289E-01    0.161E-01
DAV:  18    -0.500624606843E+03    0.48634E-03   -0.13630E-03 16040   0.213E-01    0.699E-02
DAV:  19    -0.500624466214E+03    0.14063E-03   -0.99280E-04 15424   0.148E-01    0.509E-02
DAV:  20    -0.500624467785E+03   -0.15709E-05   -0.43844E-04 15728   0.864E-02    0.350E-02
DAV:  21    -0.500624450763E+03    0.17021E-04   -0.40828E-05 11728   0.439E-02    0.235E-02
DAV:  22    -0.500624438735E+03    0.12029E-04   -0.78966E-05 13096   0.491E-02    0.147E-02
DAV:  23    -0.500624442485E+03   -0.37504E-05   -0.26432E-05 10152   0.377E-02
   1 F= -.50062444E+03 E0= -.50062444E+03  d E =-.267025E-18  mag=     2.0000

VASP's OUTCAR for state S1, positions and forces, with the atoms in the order N N N N V V Se Se Se Se Se Se Se Se Ba Ba Ba Ba Ba Ba Ba Ba Ba Ba:
 POSITION                                       TOTAL-FORCE (eV/Angst)
 -----------------------------------------------------------------------------------
     -4.24405     -3.44107    -14.59462         0.000291      0.006425     -0.018724
     -0.03702     -4.91011     -0.02587         0.011801      0.018332     -0.001859
     -5.77130     -1.70103    -16.59757        -0.011801      0.018332      0.001859
     -1.56426     -0.23199     -2.02882        -0.000291      0.006425      0.018724
     -4.92276     -3.33249    -16.17777         0.009611     -0.026933     -0.000781
     -0.88556     -0.12341     -0.44567        -0.009611     -0.026933      0.000781
     -4.60305     -0.14423     -4.82817        -0.001628     -0.003090     -0.006503
     -4.16177     -3.36421     -1.58063        -0.016344      0.001937     -0.005065
     -1.64654     -0.15514    -15.04281         0.016344      0.001937      0.005065
     -1.20526     -3.35331    -11.79527         0.001628     -0.003090      0.006503
     -1.27561     -0.14373     -8.27740         0.002553      0.001751      0.006758
     -1.16383     -3.34616     -5.22254        -0.002019      0.000088     -0.005195
     -4.53271     -3.35281     -8.34604        -0.002553      0.001751     -0.006758
     -4.64449     -0.13708    -11.40090         0.002019      0.000088      0.005195
     -1.31334     -0.14336    -11.55274        -0.007813     -0.003485      0.003026
     -1.21404     -3.35281     -8.43783         0.005250      0.002400     -0.010365
     -4.59428     -0.14373     -8.18561        -0.005250      0.002400      0.010365
     -4.49497     -3.35244     -5.07070         0.007813     -0.003485     -0.003026
     -4.28308     -0.15572     -1.55274         0.006607      0.002547      0.006589
     -1.52523     -3.36479    -15.07070        -0.006607      0.002547     -0.006589
     -1.25897     -0.13165     -4.79351        -0.005242      0.009120      0.002049
     -1.03017     -3.24763     -2.07373         0.007331     -0.009090     -0.002264
     -4.77815     -0.03855    -14.54971        -0.007331     -0.009090      0.002264
     -4.54935     -3.34073    -11.82993         0.005242      0.009120     -0.002049
 -----------------------------------------------------------------------------------
    total drift:                               -0.000001      0.003503      0.000003
